# Phonons of Ba2EuBr6 in DFT: BaEuZnBr6

Calculated with VASP (r²SCAN+rVV10) and phonopy.

## The displacements

| Run | Atom | Displacement (Å) | Energy above the undisplaced cell (meV) | Restoring force over displacement (eV/Å²) | Electronic steps |
| --- | --- | --- | --- | --- | --- |
| 1 | Br 1 | 0.0067 −0.0117 −0.0148 | 0.66 | 3.342 | 33 |
| 2 | Br 1 | −0.0135 0.0000 −0.0148 | 0.76 | 3.662 | 33 |
| 3 | Br 19 | 0.0067 −0.0117 −0.0148 | 0.47 | 2.322 | 33 |
| 4 | Br 19 | 0.0067 0.0117 −0.0148 | 0.48 | 2.373 | 33 |
| 5 | Ba 37 | 0.0067 −0.0117 −0.0148 | 0.70 | 3.510 | 33 |
| 6 | Eu 49 | 0.0067 −0.0117 −0.0148 | 0.82 | 4.105 | 33 |
| 7 | Br 1 | −0.0067 0.0117 0.0148 | 0.68 | 3.364 | 33 |
| 8 | Br 1 | 0.0135 0.0000 0.0148 | 0.71 | 3.720 | 33 |
| 9 | Br 19 | −0.0067 0.0117 0.0148 | 0.46 | 2.359 | 33 |
| 10 | Br 19 | −0.0067 −0.0117 0.0148 | 0.47 | 2.406 | 32 |
| 11 | Ba 37 | −0.0067 0.0117 0.0148 | 0.70 | 3.487 | 33 |
| 12 | Eu 49 | −0.0067 0.0117 0.0148 | 0.81 | 4.104 | 33 |

## The run that the report quotes

```
DAV:  27    -0.116635535795E+04   -0.12294E-04   -0.13623E-04  6568   0.165E-02    0.427E-03
DAV:  28    -0.116635536628E+04   -0.83302E-05   -0.88612E-05  6224   0.115E-02    0.798E-03
DAV:  29    -0.116635537251E+04   -0.62338E-05   -0.58097E-05  5720   0.113E-02    0.405E-03
DAV:  30    -0.116635537605E+04   -0.35365E-05   -0.38401E-05  5608   0.820E-03    0.427E-03
DAV:  31    -0.116635537781E+04   -0.17628E-05   -0.25477E-05  5488   0.832E-03    0.667E-03
DAV:  32    -0.116635537982E+04   -0.20086E-05   -0.17453E-05  5312   0.647E-03    0.271E-03
DAV:  33    -0.116635538023E+04   -0.40896E-06   -0.11643E-05  5224   0.640E-03
   1 F= -.11663554E+04 E0= -.11663554E+04  d E =-.539075E-11  mag=    42.0000
```

```
  FREE ENERGIE OF THE ION-ELECTRON SYSTEM (eV)
  ---------------------------------------------------
  free  energy   TOTEN  =     -1166.35538023 eV

  energy  without entropy=    -1166.35538023  energy(sigma->0) =    -1166.35538023
 POSITION                                       TOTAL-FORCE (eV/Angst)
 -----------------------------------------------------------------------------------
     -2.08976      0.00000     -6.93449         0.001982      0.000253     -0.000163
     -2.08976      0.00000     -2.31150         0.003877      0.002021      0.006584
      6.33568      0.00000    -16.18048        -0.009505      0.001769      0.014559
     -2.08976     -0.00000    -20.80347         0.002753     -0.000683     -0.000852
     -2.08976     -0.00000    -16.18048         0.002148     -0.000797     -0.000147
     -2.08976      0.00000    -11.55748         0.002966     -0.000041     -0.000448
      1.04488     -1.80979    -16.18048        -0.000987      0.001710     -0.000214
      1.04488     -1.80979    -11.55748        -0.000477      0.000826      0.000556
      1.04488     -1.80979     -6.93449        -0.000091      0.000157     -0.001548
      1.04488     -1.80979     -2.31150        -0.008216      0.014231      0.016762
     -3.16784      5.48686    -16.18048        -0.002360      0.004087      0.002865
      1.04488     -1.80979    -20.80347        -0.001540      0.002668     -0.000405
     -3.16784     -5.48686    -16.18048         0.003221      0.009116      0.014559
      1.04488      1.80979    -20.80347        -0.000785     -0.002726     -0.000852
      1.04488      1.80979    -16.18048        -0.000383     -0.002259     -0.000147
      1.04488      1.80979    -11.55748        -0.001448     -0.002589     -0.000448
      1.04488      1.80979     -6.93449        -0.001210     -0.001590     -0.000163
      1.04488      1.80979     -2.31150        -0.003689     -0.002348      0.006584
     -1.70574     -2.95443    -18.49197        -0.001035     -0.000286      0.001776
     -1.70574     -2.95443    -13.86898        -0.000327     -0.001376     -0.001264
     -1.70574     -2.95443     -9.24599         0.001158     -0.000950      0.000614
      2.50698      4.34222    -13.86898        -0.001078     -0.001086     -0.001520
      2.50698      4.34222     -9.24599        -0.002541      0.001333      0.003417
     -1.70574     -2.95443    -23.11496        -0.000288      0.002013     -0.000923
      2.50698     -4.34222     -9.24599        -0.000198      0.000343      0.003390
     -1.70574      2.95443    -23.11496         0.001456     -0.002522     -0.003251
     -1.70574      2.95443    -18.49197         0.000716     -0.001240      0.001648
     -1.70574      2.95443    -13.86898        -0.000206      0.000356     -0.000182
     -1.70574      2.95443     -9.24599        -0.000311      0.000538      0.000799
      2.50698     -4.34222    -13.86898        -0.000713      0.001235     -0.000288
     -5.01397      0.00000     -9.24599         0.000116      0.002867      0.003417
      3.41148      0.00000    -23.11496        -0.001600      0.001256     -0.000923
      3.41148     -0.00000    -18.49197         0.000765      0.000753      0.001776
      3.41148     -0.00000    -13.86898         0.001355     -0.000405     -0.001264
      3.41148      0.00000     -9.24599         0.000244     -0.001478      0.000614
     -5.01397      0.00000    -13.86898         0.001480      0.000390     -0.001520
     -0.00000     -4.86444    -16.18048         0.005369     -0.001118     -0.001607
     -0.00000     -4.86444    -11.55748        -0.000225     -0.002306     -0.002430
      4.21272      2.43222    -16.18048        -0.005533      0.004058      0.002071
      4.21272      2.43222    -11.55748         0.000999      0.007537      0.001201
     -4.21272      2.43222    -16.18048        -0.000965     -0.000282     -0.001475
     -4.21272      2.43222    -11.55748        -0.001921     -0.002648      0.000217
     -4.21272     -2.43222    -16.18048        -0.000747      0.006821      0.002071
     -4.21272     -2.43222    -11.55748        -0.007027      0.002904      0.001201
      0.00000      4.86444    -16.18048         0.000727      0.000695     -0.001475
      0.00000      4.86444    -11.55748         0.003254      0.000340      0.000217
      4.21272     -2.43222    -16.18048        -0.001717     -0.005209     -0.001607
      4.21272     -2.43222    -11.55748         0.002109     -0.000958     -0.002430
      4.20599     -7.28499     -9.23120         0.019270     -0.033377     -0.075903
     -0.00000      0.00000    -23.11497         0.001514     -0.002622      0.007773
      0.00000      0.00000    -18.49197        -0.000624      0.001081      0.000425
      0.00000      0.00000    -13.86898        -0.000610      0.001056      0.000327
     -0.00000     -0.00000     -9.24599        -0.000633      0.001096      0.000401
     -0.00000     -0.00000     -4.62299         0.001508     -0.002613      0.007625
 -----------------------------------------------------------------------------------
    total drift:                                0.000427     -0.000751      0.014105
```

## Frequencies at the wave vectors that the supercell holds, in THz

(0.500, 0.000, 0.000): 0.78 0.78 1.69 1.69 2.06 2.21 2.21 2.21 2.21 2.31 2.31 2.49 2.56 2.56 2.72 2.72 2.78 3.24 3.24 3.48 3.55 3.55 3.62 3.62 4.20 4.20 4.53

(−0.333, −0.333, −0.333): 1.21 1.21 1.42 1.48 1.77 1.77 2.27 2.28 2.30 2.30 2.40 2.40 2.51 2.51 2.79 2.79 2.80 3.01 3.28 3.28 3.61 3.76 3.76 3.86 4.11 4.11 4.57

(0.167, −0.333, −0.333): 1.23 1.23 1.26 1.37 1.55 1.55 2.11 2.11 2.22 2.38 2.38 2.48 2.61 2.61 2.71 2.96 2.96 2.98 3.22 3.22 3.68 3.81 3.81 3.86 4.24 4.24 4.74

Further known sources of error: the phonons' missing dipole–dipole term.
